# Thermal conductivity of the lattice: Zr5Po4F12, polymorph S14

The nominal charges in Zr5Po4F12 are Zr +4, Po -2 and F -1.

Thermal conductivity of the lattice of polymorph S14, from three-phonon and isotope scattering in PET-MAD (phono3py, relaxation times, with the terms between branches)
| T (K) | Mean over directions (W/(m K)) | Share from coherence between branches |
| --- | --- | --- |
| 100 | 0.330 | 74% |
| 200 | 0.426 | 87% |
| 300 | 0.463 | 92% |
| 600 | 0.494 | 96% |
| 900 | 0.495 | 97% |

At 300 K, in W/(m K)
| Mean | Error bar | Along a | Along b | Along c | Mean with 30 nm grains |
| --- | --- | --- | --- | --- | --- |
| 0.46 | ±0.03 | 0.666 | 0.400 | 0.354 | 0.463 |

Sources of the error bar of S14, added in quadrature
| Source | Arithmetic | Change (W/(m K)) |
| --- | --- | --- |
| Mesh, carried on to an endless one | (0.463 − 0.453)/(∛(108/50) − 1) | 0.034 |
| Range of the constants | 0.455 − 0.453 | 0.002 |

Diffusivity κ/C and effusivity √(κC) of S14, from the mean conductivity and the harmonic heat capacity
| T (K) | κ (W/(m K)) | C (MJ/(m³ K)) | Diffusivity (mm²/s) | Effusivity (W √s/(m² K)) |
| --- | --- | --- | --- | --- |
| 100 | 0.330 | 1.02 | 0.323 | 580 |
| 300 | 0.463 | 1.80 | 0.257 | 910 |
| 600 | 0.494 | 1.99 | 0.248 | 990 |

The modes of S14 at 300 K, with medians weighted by the heat carried as particles
| Median frequency (THz) | Speed (km/s) | Lifetime (ps) | Mean free path (nm) |
| --- | --- | --- | --- |
| 3.5 | 0.69 | 0.35 | 0.23 |

Anharmonicity of S14
| T (K) | Width ÷ frequency, capped at 100%, mean by heat capacity | Heat capacity in overdamped modes | Anharmonic share of the rms force |
| --- | --- | --- | --- |
| 100 | 6.6% | 0.5% | 21% |
| 300 | 13.5% | 1.4% | 30% |
| 600 | 23.8% | 3.3% | 47% |

Limits and warnings
The bar is the mean's alone, and covers the mesh and the range of the third-order constants, but those constants weren't tested against DFT for S14. It doesn't cover the harmonic supercell's size, four-phonon scattering, the shift of frequencies with temperature or defects, which may matter more.
In S14 the modes' widths at 300 K average 14% of their frequencies, counting none as over 100%, and modes wider than their frequency hold 1.4% of the heat capacity. The theory takes the widths to be small, so the value is far rougher than its bar.
For these phonons DFT's structure of S14 was relaxed afresh in PET-MAD, which changed it by 1.5% in volume and up to 0.73 Å in an atom's place. The phonons are those of the result, which can differ from the search's structure too.
With the force constants interpolated between the supercell's own wave vectors, S14 has imaginary modes down to 0.59i THz, which are left out of any sum that meets them. At q = (1/2, 1/2, 0) in the conventional cell's reciprocal axes, interpolation gives 0.59i THz, and a supercell that holds that wave vector gives 0.60i THz. So the structure may distort when cold, and values that hang on the lowest modes are unsure.
In S14 47% of the rms force at 600 K isn't harmonic, so its values at that temperature and above are rough.
No separate long-range electric term is added to the phonons, so the splitting of longitudinal from transverse optical modes is missing at Γ and rough near it.
The values are for a perfect crystal, and assume that the phase survives at each temperature.

Potential
The potential here is PET-MAD (pet-mad-s v1.6.0), an open one that learned r²SCAN and covers these elements. It has no spin–orbit coupling, and no bar covers that. Po is given a mass of 208.98, and the heat and damage of radioactive decay are left out.

Wall time and hardware
The test of anharmonicity, the third-order constants and phono3py's three runs, in PET-MAD, for S14 (42 atoms in the cell): 11,905 s on 60 CPU cores, of which the potential used 20.


